# The search for the structures of USb3Ir2 (part 2 of 5)

USb3Ir2 is treated as an alloy, with no charges. A search relaxed 10207 starts, in cells of up to 60 atoms, and found 723 distinct states, numbered from the lowest. These energies come from the open learned potential PET-OMat (pet-omat-s v1.0.0), an open potential that learned PBE, not from DFT, and are for static structures at zero pressure. They are in meV per atom above the lowest state. A structure is given by its space group, its conventional cell in Å and degrees, and one atom of each site, with its Wyckoff position and fractional coordinates. Wave vectors and meshes refer to the primitive cell that was calculated, which isn't always the one printed. An atom's neighbours are those within 1.2 times the distance of its nearest, with each distance scaled by the two atoms' covalent radii, and any within the sum of those radii.

## The low-lying structures

S33, with 48 atoms in the cell that was calculated:
P1; a 6.889, b 8.586, c 19.470, α 77.4, β 89.1, γ 89.7
U 0.897 0.956 0.103
U 0.330 0.027 0.458
U 0.652 0.825 0.339
U 0.157 0.585 0.847
U 0.899 0.461 0.098
U 0.310 0.532 0.456
U 0.630 0.343 0.345
U 0.156 0.084 0.848
Sb 0.706 0.140 0.212
Sb 0.400 0.963 0.095
Sb 0.165 0.178 0.194
Sb 0.155 0.850 0.354
Sb 0.829 0.028 0.456
Sb 0.146 0.901 0.714
Sb 0.824 0.717 0.595
Sb 0.304 0.712 0.589
Sb 0.636 0.899 0.715
Sb 0.913 0.779 0.963
Sb 0.640 0.587 0.843
Sb 0.394 0.780 0.958
Sb 0.674 0.662 0.210
Sb 0.400 0.459 0.094
Sb 0.147 0.663 0.195
Sb 0.154 0.315 0.350
Sb 0.813 0.527 0.462
Sb 0.145 0.401 0.714
Sb 0.824 0.207 0.596
Sb 0.301 0.215 0.589
Sb 0.637 0.398 0.714
Sb 0.913 0.276 0.964
Sb 0.639 0.087 0.843
Sb 0.396 0.277 0.959
Ir 0.951 0.608 0.328
Ir 0.650 0.224 0.068
Ir 0.573 0.766 0.485
Ir 0.409 0.099 0.307
Ir 0.384 0.641 0.732
Ir 0.069 0.974 0.570
Ir 0.141 0.515 0.987
Ir 0.895 0.847 0.823
Ir 0.899 0.392 0.241
Ir 0.647 0.726 0.066
Ir 0.571 0.265 0.487
Ir 0.382 0.604 0.308
Ir 0.383 0.141 0.733
Ir 0.062 0.474 0.570
Ir 0.140 0.014 0.989
Ir 0.895 0.346 0.823
U has 6 to 10 neighbours at 2.66–3.85 Å (uncounted ones from 3.35); Sb has 3 to 8 neighbours at 2.65–3.62 Å (uncounted ones from 3.19); Ir has 5 to 7 neighbours at 2.65–3.15 Å (uncounted ones from 2.80).
Volume 23.41 Å³/atom. Energy +48.8 meV/atom.

S34, with 48 atoms in the cell that was calculated:
P1; a 7.301, b 9.095, c 16.213, α 90.0, β 90.0, γ 89.9
U 0.817 0.500 0.523
U 0.000 0.000 0.336
U 0.499 0.501 0.145
U 0.764 0.998 0.011
U 0.238 0.003 0.011
U 0.184 0.500 0.523
U 0.000 0.500 0.845
U 0.499 0.000 0.678
Sb 0.829 0.362 0.043
Sb 0.186 0.246 0.170
Sb 0.321 0.866 0.463
Sb 0.682 0.119 0.210
Sb 0.676 0.742 0.344
Sb 0.318 0.880 0.210
Sb 0.171 0.624 0.293
Sb 0.814 0.753 0.170
Sb 0.171 0.638 0.043
Sb 0.828 0.376 0.292
Sb 0.679 0.134 0.463
Sb 0.324 0.257 0.344
Sb 0.819 0.871 0.546
Sb 0.187 0.751 0.675
Sb 0.324 0.368 0.962
Sb 0.673 0.626 0.714
Sb 0.670 0.232 0.845
Sb 0.326 0.374 0.714
Sb 0.186 0.113 0.796
Sb 0.813 0.249 0.675
Sb 0.180 0.129 0.546
Sb 0.813 0.886 0.796
Sb 0.676 0.632 0.962
Sb 0.331 0.768 0.845
Ir 0.500 0.500 0.464
Ir 0.500 0.500 0.302
Ir 0.999 0.265 0.424
Ir 0.504 0.214 0.077
Ir 0.001 0.735 0.424
Ir 0.000 0.000 0.151
Ir 0.500 0.000 0.338
Ir 0.000 0.500 0.166
Ir 0.501 0.265 0.584
Ir 0.497 0.786 0.076
Ir 0.992 0.777 0.924
Ir 0.499 0.735 0.584
Ir 0.008 0.223 0.924
Ir 0.000 0.500 0.676
Ir 0.500 0.500 0.839
Ir 0.000 0.000 0.670
U has 5 to 9 neighbours at 2.50–3.84 Å (uncounted ones from 3.36); Sb has 5 to 7 neighbours at 2.64–3.83 Å (uncounted ones from 3.21); Ir has 3 to 8 neighbours at 2.50–3.67 Å (uncounted ones from 2.89).
Volume 22.43 Å³/atom. Energy +49.0 meV/atom.

S35, with 48 atoms in the cell that was calculated:
P1; a 9.296, b 11.719, c 11.720, α 77.2, β 67.2, γ 67.3
U 0.027 0.371 0.621
U 0.960 0.600 0.417
U 0.712 0.567 0.070
U 0.327 0.163 0.169
U 0.958 0.912 0.097
U 0.019 0.125 0.876
U 0.692 0.086 0.585
U 0.324 0.669 0.667
Sb 0.086 0.325 0.000
Sb 0.337 0.378 0.699
Sb 0.918 0.614 0.789
Sb 0.418 0.540 0.368
Sb 0.670 0.294 0.112
Sb 0.416 0.745 0.917
Sb 0.590 0.499 0.822
Sb 0.325 0.452 0.136
Sb 0.083 0.634 0.955
Sb 0.601 0.201 0.868
Sb 0.917 0.423 0.248
Sb 0.655 0.864 0.051
Sb 0.077 0.821 0.502
Sb 0.310 0.877 0.202
Sb 0.915 0.115 0.292
Sb 0.417 0.048 0.862
Sb 0.659 0.802 0.614
Sb 0.416 0.241 0.425
Sb 0.580 0.002 0.326
Sb 0.322 0.956 0.631
Sb 0.070 0.131 0.464
Sb 0.579 0.701 0.380
Sb 0.910 0.927 0.749
Sb 0.678 0.361 0.546
Ir 0.155 0.339 0.347
Ir 0.674 0.078 0.078
Ir 0.842 0.675 0.175
Ir 0.157 0.571 0.574
Ir 0.855 0.391 0.891
Ir 0.397 0.646 0.147
Ir 0.669 0.330 0.331
Ir 0.333 0.415 0.917
Ir 0.153 0.846 0.842
Ir 0.673 0.578 0.578
Ir 0.075 0.737 0.236
Ir 0.155 0.079 0.071
Ir 0.833 0.909 0.408
Ir 0.296 0.174 0.674
Ir 0.667 0.830 0.829
Ir 0.327 0.915 0.413
U has 6 to 8 neighbours at 2.49–3.67 Å (uncounted ones from 3.36); Sb has 5 to 7 neighbours at 2.62–3.79 Å (uncounted ones from 3.38); Ir has 3 to 8 neighbours at 2.49–3.70 Å (uncounted ones from 2.82).
Volume 22.52 Å³/atom. Energy +49.9 meV/atom.

S36, with 48 atoms in the cell that was calculated:
P1; a 9.115, b 9.302, c 14.597, α 89.9, β 89.9, γ 60.7
U 0.019 0.975 0.659
U 0.010 0.983 0.875
U 0.332 0.334 0.756
U 0.680 0.641 0.000
U 0.007 0.983 0.125
U 0.006 0.976 0.341
U 0.335 0.334 0.244
U 0.637 0.727 0.500
Sb 0.408 0.923 0.841
Sb 0.416 0.665 0.658
Sb 0.321 0.091 0.591
Sb 0.332 0.590 0.913
Sb 0.066 0.330 0.919
Sb 0.085 0.591 0.590
Sb 0.910 0.429 0.664
Sb 0.914 0.672 0.845
Sb 0.673 0.926 0.665
Sb 0.675 0.422 0.841
Sb 0.588 0.088 0.913
Sb 0.596 0.324 0.590
Sb 0.400 0.926 0.335
Sb 0.413 0.672 0.155
Sb 0.324 0.088 0.087
Sb 0.325 0.591 0.410
Sb 0.080 0.324 0.411
Sb 0.079 0.590 0.087
Sb 0.903 0.422 0.159
Sb 0.918 0.666 0.342
Sb 0.669 0.923 0.159
Sb 0.661 0.428 0.336
Sb 0.588 0.091 0.409
Sb 0.604 0.330 0.081
Ir 0.850 0.857 0.001
Ir 0.299 0.850 0.500
Ir 0.687 0.167 0.755
Ir 0.955 0.094 0.500
Ir 0.149 0.167 0.752
Ir 0.157 0.687 0.754
Ir 0.331 0.337 0.000
Ir 0.661 0.679 0.751
Ir 0.852 0.850 0.500
Ir 0.792 0.415 0.500
Ir 0.684 0.167 0.247
Ir 0.292 0.858 0.000
Ir 0.146 0.168 0.245
Ir 0.156 0.687 0.246
Ir 0.332 0.337 0.500
Ir 0.660 0.679 0.249
U has 6 to 14 neighbours at 2.51–3.66 Å (uncounted ones from 3.37); Sb has 4 to 7 neighbours at 2.63–3.81 Å (uncounted ones from 3.37); Ir has 3 to 8 neighbours at 2.51–3.74 Å (uncounted ones from 2.83).
Volume 22.48 Å³/atom. Energy +50.6 meV/atom.

S37, with 48 atoms in the cell that was calculated:
P1; a 7.265, b 9.216, c 16.242, α 90.4, β 90.7, γ 90.5
U 0.854 0.396 0.685
U 0.878 0.804 0.454
U 0.537 0.975 0.321
U 0.021 0.483 0.162
U 0.756 0.983 0.999
U 0.255 0.984 0.003
U 0.520 0.477 0.847
U 0.003 0.975 0.684
Sb 0.334 0.348 0.044
Sb 0.699 0.233 0.167
Sb 0.691 0.081 0.538
Sb 0.196 0.105 0.204
Sb 0.325 0.228 0.668
Sb 0.834 0.861 0.198
Sb 0.694 0.612 0.294
Sb 0.337 0.737 0.159
Sb 0.692 0.611 0.044
Sb 0.333 0.359 0.295
Sb 0.191 0.095 0.457
Sb 0.835 0.246 0.340
Sb 0.319 0.839 0.546
Sb 0.681 0.728 0.667
Sb 0.827 0.345 0.964
Sb 0.201 0.609 0.727
Sb 0.183 0.232 0.837
Sb 0.493 0.470 0.503
Sb 0.697 0.127 0.793
Sb 0.090 0.470 0.500
Sb 0.206 0.742 0.328
Sb 0.337 0.873 0.805
Sb 0.193 0.613 0.959
Sb 0.821 0.739 0.839
Ir 0.016 0.755 0.075
Ir 0.017 0.495 0.331
Ir 0.510 0.210 0.412
Ir 0.013 0.206 0.076
Ir 0.531 0.732 0.426
Ir 0.515 0.986 0.144
Ir 0.988 0.981 0.333
Ir 0.512 0.483 0.168
Ir 0.003 0.214 0.583
Ir 0.007 0.984 0.859
Ir 0.513 0.760 0.930
Ir 0.005 0.704 0.595
Ir 0.508 0.200 0.928
Ir 0.512 0.473 0.672
Ir 0.982 0.476 0.836
Ir 0.503 0.979 0.671
U has 6 to 12 neighbours at 2.60–3.67 Å (uncounted ones from 3.38); Sb has 4 to 8 neighbours at 2.61–3.81 Å (uncounted ones from 3.41); Ir has 5 to 8 neighbours at 2.60–3.71 Å (uncounted ones from 2.81).
Volume 22.65 Å³/atom. Energy +51.1 meV/atom.

S38, with 24 atoms in the cell that was calculated:
C2/c; a 9.014, b 11.236, c 11.450, α 90.0, β 105.3, γ 90.0
U 8f 0.294 0.875 0.625
Sb 8f 0.407 0.339 0.358
Sb 8f 0.580 0.608 0.383
Sb 8f 0.498 0.888 0.114
Ir 8f 0.362 0.895 0.852
Ir 8f 0.212 0.889 0.397
U has 5 neighbours at 2.51–3.26 Å; Sb has 5 to 7 neighbours at 2.65–3.72 Å (uncounted ones from 3.22); Ir has 5 neighbours at 2.51–3.05 Å (uncounted ones from 2.89, among them Ir).
Volume 23.31 Å³/atom. Energy +51.2 meV/atom.

S39, with 48 atoms in the cell that was calculated:
P1; a 7.314, b 9.265, c 16.102, α 89.3, β 89.4, γ 89.8
U 0.538 0.020 0.678
U 0.038 0.516 0.842
U 0.358 0.698 0.936
U 0.681 0.444 0.681
U 0.772 0.029 0.999
U 0.274 0.041 0.004
U 0.514 0.524 0.155
U 0.015 0.018 0.319
Sb 0.465 0.521 0.495
Sb 0.843 0.148 0.536
Sb 0.727 0.772 0.831
Sb 0.697 0.889 0.459
Sb 0.195 0.917 0.796
Sb 0.345 0.771 0.329
Sb 0.831 0.166 0.790
Sb 0.354 0.261 0.833
Sb 0.715 0.393 0.957
Sb 0.330 0.653 0.714
Sb 0.210 0.893 0.539
Sb 0.854 0.769 0.657
Sb 0.341 0.147 0.452
Sb 0.700 0.275 0.330
Sb 0.846 0.658 0.039
Sb 0.202 0.398 0.287
Sb 0.205 0.779 0.157
Sb 0.848 0.646 0.289
Sb 0.706 0.899 0.201
Sb 0.072 0.516 0.493
Sb 0.204 0.270 0.662
Sb 0.348 0.148 0.202
Sb 0.212 0.407 0.028
Sb 0.845 0.275 0.160
Ir 0.028 0.237 0.923
Ir 0.020 0.514 0.663
Ir 0.523 0.769 0.590
Ir 0.026 0.821 0.931
Ir 0.524 0.261 0.581
Ir 0.527 0.009 0.859
Ir 0.018 0.023 0.665
Ir 0.534 0.515 0.832
Ir 0.022 0.782 0.411
Ir 0.028 0.028 0.148
Ir 0.526 0.251 0.071
Ir 0.021 0.258 0.406
Ir 0.521 0.800 0.069
Ir 0.524 0.523 0.318
Ir 0.030 0.525 0.160
Ir 0.527 0.020 0.329
U has 6 to 10 neighbours at 2.58–3.78 Å (uncounted ones from 3.37); Sb has 4 to 8 neighbours at 2.62–3.80 Å (uncounted ones from 3.40); Ir has 5 to 8 neighbours at 2.58–3.81 Å (uncounted ones from 2.81, among them Ir).
Volume 22.73 Å³/atom. Energy +51.3 meV/atom.

S40, with 48 atoms in the cell that was calculated:
P1; a 7.277, b 9.149, c 16.169, α 89.9, β 89.9, γ 89.9
U 0.704 0.515 0.523
U 0.515 0.030 0.340
U 0.017 0.505 0.146
U 0.763 0.010 0.003
U 0.268 0.002 0.002
U 0.337 0.520 0.523
U 0.516 0.507 0.846
U 0.010 0.008 0.667
Sb 0.688 0.644 0.044
Sb 0.331 0.761 0.168
Sb 0.198 0.142 0.458
Sb 0.828 0.888 0.208
Sb 0.837 0.260 0.341
Sb 0.199 0.123 0.208
Sb 0.352 0.377 0.296
Sb 0.697 0.250 0.168
Sb 0.343 0.368 0.044
Sb 0.688 0.631 0.291
Sb 0.836 0.877 0.460
Sb 0.195 0.750 0.340
Sb 0.686 0.147 0.541
Sb 0.333 0.258 0.671
Sb 0.193 0.637 0.963
Sb 0.845 0.381 0.712
Sb 0.837 0.761 0.842
Sb 0.190 0.634 0.713
Sb 0.331 0.890 0.797
Sb 0.702 0.759 0.672
Sb 0.337 0.881 0.544
Sb 0.701 0.126 0.797
Sb 0.839 0.376 0.962
Sb 0.197 0.253 0.841
Ir 0.021 0.499 0.463
Ir 0.018 0.503 0.301
Ir 0.517 0.745 0.421
Ir 0.012 0.785 0.079
Ir 0.016 0.007 0.861
Ir 0.514 0.005 0.145
Ir 0.016 0.005 0.335
Ir 0.514 0.506 0.165
Ir 0.014 0.734 0.580
Ir 0.018 0.226 0.078
Ir 0.521 0.233 0.925
Ir 0.020 0.271 0.581
Ir 0.510 0.779 0.925
Ir 0.517 0.508 0.677
Ir 0.016 0.507 0.838
Ir 0.519 0.008 0.670
U has 6 to 10 neighbours at 2.51–3.68 Å (uncounted ones from 3.36); Sb has 4 to 7 neighbours at 2.62–3.80 Å (uncounted ones from 3.23); Ir has 3 to 8 neighbours at 2.51–3.70 Å (uncounted ones from 2.83).
Volume 22.43 Å³/atom. Energy +51.5 meV/atom.

S41, with 48 atoms in the cell that was calculated:
P1; a 7.269, b 9.147, c 16.329, α 90.0, β 90.0, γ 89.5
U 0.844 0.228 0.558
U 0.603 0.056 0.635
U 0.029 0.517 0.838
U 0.762 0.012 0.997
U 0.263 0.013 0.995
U 0.530 0.517 0.154
U 0.105 0.056 0.358
U 0.345 0.228 0.434
Sb 0.656 0.533 0.479
Sb 0.341 0.652 0.956
Sb 0.700 0.768 0.831
Sb 0.696 0.931 0.458
Sb 0.205 0.900 0.793
Sb 0.336 0.753 0.330
Sb 0.829 0.130 0.801
Sb 0.693 0.391 0.712
Sb 0.341 0.259 0.840
Sb 0.697 0.388 0.955
Sb 0.335 0.647 0.704
Sb 0.196 0.931 0.534
Sb 0.836 0.754 0.662
Sb 0.707 0.254 0.319
Sb 0.841 0.651 0.036
Sb 0.192 0.391 0.280
Sb 0.199 0.768 0.161
Sb 0.835 0.647 0.288
Sb 0.705 0.900 0.199
Sb 0.155 0.533 0.514
Sb 0.207 0.254 0.673
Sb 0.329 0.130 0.192
Sb 0.197 0.389 0.037
Sb 0.840 0.259 0.152
Ir 0.018 0.247 0.921
Ir 0.015 0.503 0.671
Ir 0.515 0.796 0.585
Ir 0.020 0.789 0.920
Ir 0.467 0.339 0.568
Ir 0.519 0.013 0.860
Ir 0.991 0.016 0.665
Ir 0.510 0.517 0.833
Ir 0.015 0.796 0.407
Ir 0.018 0.012 0.131
Ir 0.518 0.248 0.072
Ir 0.967 0.338 0.425
Ir 0.520 0.789 0.072
Ir 0.515 0.503 0.322
Ir 0.010 0.517 0.159
Ir 0.491 0.016 0.327
U has 7 or 8 neighbours at 2.57–3.64 Å (uncounted ones from 3.36); Sb has 5 to 7 neighbours at 2.61–3.81 Å (uncounted ones from 3.42); Ir has 5 to 8 neighbours at 2.57–3.78 Å (uncounted ones from 2.81).
Volume 22.62 Å³/atom. Energy +51.7 meV/atom.

S42, with 24 atoms in the cell that was calculated:
P1; a 4.263, b 7.039, c 19.165, α 89.6, β 90.0, γ 90.0
U 0.500 0.928 0.893
U 0.000 0.363 0.536
U 0.500 0.671 0.647
U 0.500 0.151 0.145
Sb 0.000 0.700 0.781
Sb 0.501 0.424 0.891
Sb 0.999 0.171 0.789
Sb 0.500 0.188 0.646
Sb 0.000 0.867 0.540
Sb 0.501 0.777 0.256
Sb 0.501 0.886 0.406
Sb 0.500 0.356 0.402
Sb 0.000 0.168 0.284
Sb 0.000 0.918 0.033
Sb 0.001 0.523 0.174
Sb 0.999 0.395 0.019
Ir 0.499 0.925 0.753
Ir 0.999 0.677 0.923
Ir 0.500 0.612 0.505
Ir 0.999 0.431 0.682
Ir 0.501 0.390 0.252
Ir 0.001 0.112 0.426
Ir 0.499 0.156 0.004
Ir 0.000 0.910 0.176
U has 4 to 10 neighbours at 2.67–3.71 Å (uncounted ones from 3.35); Sb has 4 to 8 neighbours at 2.68–3.64 Å (uncounted ones from 3.25); Ir has 5 to 7 neighbours at 2.67–2.83 Å (uncounted ones from 2.82).
Volume 23.96 Å³/atom. Energy +52.5 meV/atom.

S43, with 24 atoms in the cell that was calculated:
P1; a 7.218, b 9.252, c 9.273, α 61.0, β 89.8, γ 89.4
U 0.789 0.974 0.011
U 0.503 0.341 0.334
U 0.954 0.652 0.683
U 0.646 0.369 0.894
Sb 0.318 0.007 0.994
Sb 0.307 0.442 0.648
Sb 0.189 0.321 0.088
Sb 0.826 0.334 0.585
Sb 0.824 0.089 0.331
Sb 0.190 0.091 0.594
Sb 0.316 0.917 0.425
Sb 0.677 0.937 0.672
Sb 0.327 0.666 0.916
Sb 0.676 0.678 0.403
Sb 0.815 0.574 0.065
Sb 0.177 0.604 0.309
Ir 0.003 0.839 0.832
Ir 0.999 0.828 0.354
Ir 0.507 0.691 0.148
Ir 0.997 0.298 0.858
Ir 0.513 0.138 0.161
Ir 0.505 0.177 0.698
Ir 0.008 0.338 0.332
Ir 0.525 0.671 0.670
U has 8 to 11 neighbours at 2.55–3.49 Å (uncounted ones from 3.40); Sb has 5 to 8 neighbours at 2.62–3.85 Å (uncounted ones from 3.41); Ir has 5 to 8 neighbours at 2.55–3.64 Å (uncounted ones from 2.84).
Volume 22.57 Å³/atom. Energy +53.3 meV/atom.

S44, with 24 atoms in the cell that was calculated:
P1; a 4.297, b 10.073, c 14.227, α 69.5, β 90.0, γ 90.0
U 0.000 0.617 0.632
U 0.000 0.351 0.394
U 0.000 0.119 0.136
U 0.001 0.856 0.890
Sb 0.500 0.421 0.555
Sb 0.999 0.260 0.772
Sb 0.500 0.665 0.327
Sb 0.500 0.163 0.309
Sb 0.000 0.105 0.626
Sb 0.500 0.896 0.565
Sb 0.500 0.909 0.057
Sb 0.000 0.872 0.382
Sb 0.499 0.507 0.178
Sb 0.500 0.665 0.803
Sb 0.001 0.490 0.008
Sb 0.500 0.271 0.942
Ir 0.000 0.820 0.710
Ir 0.499 0.441 0.739
Ir 0.000 0.574 0.456
Ir 0.500 0.187 0.498
Ir 0.999 0.326 0.214
Ir 0.500 0.949 0.238
Ir 0.000 0.070 0.963
Ir 0.500 0.686 0.988
U has 4 or 5 neighbours at 2.65–3.35 Å (uncounted ones from 3.35); Sb has 5 to 8 neighbours at 2.67–3.82 Å (uncounted ones from 3.27); Ir has 5 to 7 neighbours at 2.65–2.86 Å (uncounted ones from 2.81).
Volume 24.03 Å³/atom. Energy +53.4 meV/atom.

S45, with 48 atoms in the cell that was calculated:
P1; a 9.259, b 9.292, c 14.700, α 90.0, β 90.2, γ 119.2
U 0.005 0.987 0.079
U 0.331 0.659 0.251
U 0.020 0.044 0.481
U 0.873 0.606 0.334
U 0.015 0.016 0.891
U 0.328 0.650 0.749
U 0.672 0.326 0.991
U 0.891 0.612 0.811
Sb 0.998 0.995 0.280
Sb 0.668 0.574 0.146
Sb 0.081 0.654 0.081
Sb 0.588 0.672 0.409
Sb 0.320 0.905 0.401
Sb 0.584 0.905 0.085
Sb 0.409 0.074 0.153
Sb 0.661 0.070 0.334
Sb 0.922 0.317 0.154
Sb 0.429 0.332 0.338
Sb 0.066 0.418 0.400
Sb 0.327 0.403 0.082
Sb 0.990 0.985 0.684
Sb 0.652 0.556 0.643
Sb 0.088 0.672 0.588
Sb 0.584 0.656 0.905
Sb 0.330 0.906 0.906
Sb 0.583 0.906 0.588
Sb 0.417 0.081 0.647
Sb 0.669 0.061 0.834
Sb 0.911 0.327 0.652
Sb 0.405 0.316 0.834
Sb 0.061 0.412 0.899
Sb 0.316 0.403 0.582
Ir 0.827 0.153 0.494
Ir 0.322 0.155 0.489
Ir 0.179 0.334 0.245
Ir 0.861 0.709 0.497
Ir 0.154 0.817 0.239
Ir 0.664 0.816 0.243
Ir 0.332 0.654 0.992
Ir 0.679 0.330 0.242
Ir 0.839 0.144 0.995
Ir 0.323 0.153 0.993
Ir 0.154 0.317 0.745
Ir 0.853 0.686 0.986
Ir 0.169 0.846 0.750
Ir 0.670 0.808 0.745
Ir 0.330 0.661 0.494
Ir 0.667 0.320 0.754
U has 5 to 8 neighbours at 2.45–3.60 Å (uncounted ones from 3.36); Sb has 4 to 8 neighbours at 2.64–3.85 Å (uncounted ones from 3.42); Ir has 5 to 8 neighbours at 2.45–3.81 Å (uncounted ones from 2.80).
Volume 23.00 Å³/atom. Energy +53.9 meV/atom.

S46, with 24 atoms in the cell that was calculated:
P1; a 6.445, b 6.483, c 12.905, α 89.0, β 89.9, γ 90.0
U 0.039 0.651 0.371
U 0.539 0.349 0.629
U 0.984 0.580 0.867
U 0.485 0.421 0.133
Sb 0.031 0.498 0.620
Sb 0.842 0.892 0.036
Sb 0.295 0.881 0.725
Sb 0.234 0.106 0.480
Sb 0.831 0.092 0.791
Sb 0.733 0.893 0.520
Sb 0.993 0.458 0.124
Sb 0.531 0.501 0.380
Sb 0.331 0.907 0.209
Sb 0.342 0.108 0.965
Sb 0.795 0.119 0.275
Sb 0.492 0.543 0.876
Ir 0.691 0.712 0.708
Ir 0.348 0.710 0.533
Ir 0.225 0.281 0.778
Ir 0.849 0.289 0.466
Ir 0.725 0.719 0.222
Ir 0.244 0.725 0.016
Ir 0.192 0.288 0.292
Ir 0.744 0.275 0.984
U has 8 or 9 neighbours at 2.73–3.35 Å (uncounted ones from 3.40); Sb has 4 to 8 neighbours at 2.64–3.62 Å (uncounted ones from 3.17); Ir has 5 to 7 neighbours at 2.64–2.92 Å (uncounted ones from 2.82).
Volume 22.46 Å³/atom. Energy +54.4 meV/atom.

S47, with 48 atoms in the cell that was calculated:
P1; a 6.465, b 6.485, c 26.063, α 89.7, β 89.7, γ 89.9
U 0.513 0.492 0.999
U 0.967 0.032 0.005
U 0.508 0.515 0.252
U 0.000 0.014 0.250
U 0.498 0.509 0.500
U 0.998 0.009 0.500
U 0.493 0.505 0.750
U 0.992 0.005 0.750
Sb 0.235 0.341 0.094
Sb 0.687 0.220 0.159
Sb 0.009 0.519 0.232
Sb 0.481 0.002 0.018
Sb 0.803 0.668 0.093
Sb 0.314 0.830 0.156
Sb 0.182 0.336 0.344
Sb 0.679 0.188 0.407
Sb 0.998 0.509 0.481
Sb 0.502 0.014 0.269
Sb 0.823 0.690 0.344
Sb 0.322 0.834 0.406
Sb 0.175 0.330 0.594
Sb 0.674 0.184 0.656
Sb 0.993 0.505 0.731
Sb 0.498 0.009 0.520
Sb 0.818 0.685 0.594
Sb 0.317 0.829 0.656
Sb 0.170 0.325 0.844
Sb 0.673 0.187 0.907
Sb 0.010 0.526 0.979
Sb 0.493 0.005 0.770
Sb 0.813 0.682 0.844
Sb 0.315 0.830 0.906
Ir 0.978 0.036 0.110
Ir 0.284 0.241 0.192
Ir 0.723 0.789 0.190
Ir 0.216 0.727 0.058
Ir 0.778 0.284 0.311
Ir 0.273 0.237 0.441
Ir 0.726 0.783 0.441
Ir 0.228 0.742 0.310
Ir 0.770 0.281 0.560
Ir 0.268 0.233 0.691
Ir 0.721 0.778 0.691
Ir 0.224 0.735 0.560
Ir 0.765 0.278 0.810
Ir 0.260 0.225 0.941
Ir 0.714 0.779 0.940
Ir 0.219 0.731 0.810
U has 8 or 9 neighbours at 2.73–3.35 Å (uncounted ones from 3.36); Sb has 5 to 8 neighbours at 2.56–3.67 Å (uncounted ones from 3.26, among them Sb); Ir has 4 to 8 neighbours at 2.56–2.90 Å (uncounted ones from 2.80).
Volume 22.76 Å³/atom. Energy +54.6 meV/atom.

S48, with 18 atoms in the cell that was calculated:
P1; a 4.332, b 7.156, c 14.185, α 83.0, β 90.0, γ 90.0
U 0.000 0.087 0.161
U 0.000 0.712 0.485
U 0.001 0.394 0.822
Sb 0.001 0.411 0.320
Sb 0.500 0.132 0.446
Sb 0.500 0.812 0.299
Sb 0.500 0.918 0.645
Sb 0.001 0.922 0.815
Sb 0.500 0.453 0.637
Sb 0.000 0.740 0.014
Sb 0.500 0.462 0.135
Sb 0.500 0.160 0.972
Ir 0.500 0.508 0.438
Ir 0.999 0.014 0.351
Ir 0.500 0.162 0.780
Ir 0.999 0.674 0.677
Ir 0.499 0.857 0.109
Ir 0.000 0.360 0.015
U has 4 or 6 neighbours at 2.67–3.34 Å (uncounted ones from 3.38); Sb has 6 to 8 neighbours at 2.67–3.90 Å (uncounted ones from 3.27); Ir has 4 to 7 neighbours at 2.67–2.88 Å (uncounted ones from 2.81).
Volume 24.25 Å³/atom. Energy +54.8 meV/atom.

S49, with 12 atoms in the cell that was calculated:
P1; a 3.698, b 9.023, c 9.716, α 63.8, β 89.9, γ 90.0
U 0.964 0.525 0.590
U 0.464 0.474 0.411
Sb 0.964 0.383 0.943
Sb 0.464 0.618 0.057
Sb 0.964 0.864 0.647
Sb 0.464 0.136 0.353
Sb 0.965 0.822 0.250
Sb 0.463 0.177 0.750
Ir 0.964 0.382 0.224
Ir 0.464 0.618 0.776
Ir 0.964 0.199 0.538
Ir 0.464 0.800 0.462
U has 12 neighbours at 2.71–3.70 Å (uncounted ones from 3.37); Sb has 4 to 6 neighbours at 2.71–3.38 Å (uncounted ones from 3.34, among them Sb); Ir has 8 or 9 neighbours at 2.71–3.19 Å.
Volume 24.25 Å³/atom. Energy +55.1 meV/atom.

S50, with 48 atoms in the cell that was calculated:
P1; a 9.280, b 11.772, c 11.809, α 76.3, β 66.9, γ 67.1
U 0.000 0.877 0.115
U 0.013 0.629 0.361
U 0.673 0.596 0.073
U 0.347 0.164 0.154
U 0.390 0.020 0.855
U 0.669 0.081 0.560
U 0.339 0.667 0.658
U 0.384 0.287 0.434
Sb 0.580 0.189 0.873
Sb 0.598 0.497 0.814
Sb 0.675 0.876 0.037
Sb 0.666 0.300 0.112
Sb 0.916 0.436 0.235
Sb 0.935 0.613 0.777
Sb 0.093 0.639 0.940
Sb 0.086 0.326 0.000
Sb 0.331 0.383 0.697
Sb 0.327 0.455 0.128
Sb 0.425 0.560 0.351
Sb 0.420 0.735 0.918
Sb 0.000 0.405 0.585
Sb 0.603 0.711 0.370
Sb 0.591 0.021 0.320
Sb 0.670 0.370 0.540
Sb 0.685 0.793 0.605
Sb 0.932 0.920 0.734
Sb 0.002 0.104 0.891
Sb 0.087 0.134 0.444
Sb 0.097 0.818 0.493
Sb 0.922 0.115 0.288
Sb 0.340 0.952 0.619
Sb 0.331 0.885 0.189
Ir 0.156 0.080 0.067
Ir 0.156 0.345 0.335
Ir 0.303 0.677 0.165
Ir 0.681 0.580 0.571
Ir 0.855 0.681 0.158
Ir 0.825 0.432 0.923
Ir 0.665 0.330 0.328
Ir 0.338 0.417 0.909
Ir 0.169 0.569 0.556
Ir 0.164 0.853 0.840
Ir 0.324 0.170 0.662
Ir 0.699 0.080 0.070
Ir 0.821 0.155 0.650
Ir 0.864 0.893 0.388
Ir 0.677 0.834 0.824
Ir 0.342 0.920 0.402
U has 7 to 10 neighbours at 2.53–3.60 Å (uncounted ones from 3.35); Sb has 5 to 8 neighbours at 2.62–3.82 Å (uncounted ones from 3.36); Ir has 5 to 8 neighbours at 2.53–3.70 Å (uncounted ones from 2.85).
Volume 22.66 Å³/atom. Energy +55.9 meV/atom.

S51, with 48 atoms in the cell that was calculated:
P1; a 9.223, b 11.633, c 11.744, α 76.9, β 67.3, γ 67.7
U 0.985 0.877 0.131
U 0.958 0.156 0.876
U 0.335 0.905 0.419
U 0.668 0.330 0.337
U 0.001 0.387 0.622
U 0.008 0.620 0.375
U 0.324 0.421 0.923
U 0.654 0.836 0.842
Sb 0.661 0.367 0.055
Sb 0.921 0.546 0.870
Sb 0.584 0.070 0.259
Sb 0.088 0.752 0.575
Sb 0.599 0.630 0.451
Sb 0.334 0.945 0.128
Sb 0.676 0.796 0.120
Sb 0.417 0.615 0.301
Sb 0.423 0.668 0.002
Sb 0.924 0.493 0.177
Sb 0.086 0.198 0.388
Sb 0.264 0.923 0.865
Sb 0.682 0.857 0.545
Sb 0.916 0.042 0.365
Sb 0.587 0.580 0.754
Sb 0.084 0.248 0.075
Sb 0.582 0.130 0.957
Sb 0.334 0.453 0.633
Sb 0.676 0.299 0.619
Sb 0.419 0.122 0.793
Sb 0.411 0.173 0.500
Sb 0.920 0.998 0.677
Sb 0.324 0.382 0.210
Sb 0.092 0.711 0.881
Ir 0.304 0.424 0.427
Ir 0.854 0.421 0.423
Ir 0.120 0.134 0.622
Ir 0.856 0.647 0.656
Ir 0.722 0.820 0.319
Ir 0.159 0.823 0.327
Ir 0.342 0.672 0.661
Ir 0.674 0.578 0.087
Ir 0.360 0.908 0.620
Ir 0.841 0.923 0.923
Ir 0.157 0.600 0.100
Ir 0.848 0.146 0.148
Ir 0.672 0.332 0.834
Ir 0.158 0.325 0.829
Ir 0.332 0.163 0.169
Ir 0.670 0.081 0.583
U has 7 to 14 neighbours at 2.47–3.88 Å (uncounted ones from 3.35); Sb has 5 to 7 neighbours at 2.61–3.82 Å (uncounted ones from 3.14); Ir has 5 to 8 neighbours at 2.47–3.73 Å (uncounted ones from 3.21).
Volume 22.30 Å³/atom. Energy +55.9 meV/atom.

S52, with 18 atoms in the cell that was calculated:
Cm; a 26.758, b 4.284, c 7.212, α 90.0, β 90.4, γ 90.0
U 2a 0.401 0.500 0.250
U 2a 0.249 0.000 0.837
U 2a 0.073 0.000 0.536
Sb 2a 0.304 0.000 0.235
Sb 2a 0.322 0.500 0.626
Sb 2a 0.221 0.500 0.417
Sb 2a 0.145 0.500 0.771
Sb 2a 0.155 0.000 0.177
Sb 2a 0.057 0.500 0.149
Sb 2a 0.474 0.000 0.499
Sb 2a 0.489 0.500 0.906
Sb 2a 0.385 0.000 0.895
Ir 2a 0.173 0.000 0.564
Ir 2a 0.375 0.000 0.506
Ir 2a 0.499 0.500 0.288
Ir 2a 0.213 0.500 0.040
Ir 2a 0.320 0.500 0.002
Ir 2a 0.045 0.500 0.771
U has 4 to 8 neighbours at 2.65–3.34 Å (uncounted ones from 3.36); Sb has 5 to 9 neighbours at 2.65–3.78 Å (uncounted ones from 3.27); Ir has 4 to 7 neighbours at 2.65–3.10 Å (uncounted ones from 2.83, among them Ir).
Volume 22.96 Å³/atom. Energy +56.3 meV/atom.

S53, with 18 atoms in the cell that was calculated:
P1; a 4.328, b 7.158, c 14.191, α 82.9, β 90.0, γ 90.0
U 0.999 0.912 0.839
U 0.999 0.288 0.515
U 0.999 0.606 0.178
Sb 0.999 0.589 0.681
Sb 0.498 0.868 0.554
Sb 0.499 0.188 0.701
Sb 0.499 0.082 0.354
Sb 0.998 0.078 0.185
Sb 0.499 0.547 0.363
Sb 0.998 0.259 0.985
Sb 0.498 0.537 0.865
Sb 0.498 0.840 0.028
Ir 0.499 0.493 0.562
Ir 0.999 0.986 0.649
Ir 0.498 0.838 0.220
Ir 0.999 0.326 0.323
Ir 0.498 0.143 0.891
Ir 0.998 0.640 0.985
U has 4 or 6 neighbours at 2.67–3.34 Å (uncounted ones from 3.38); Sb has 5 to 8 neighbours at 2.67–3.77 Å (uncounted ones from 3.27); Ir has 4 to 7 neighbours at 2.67–2.88 Å (uncounted ones from 2.80).
Volume 24.24 Å³/atom. Energy +56.3 meV/atom.

S54, with 48 atoms in the cell that was calculated:
P1; a 7.268, b 9.260, c 16.077, α 90.6, β 90.1, γ 90.1
U 0.249 0.482 0.504
U 0.012 0.473 0.823
U 0.154 0.906 0.809
U 0.266 0.985 0.999
U 0.752 0.001 0.986
U 0.505 0.470 0.162
U 0.030 0.980 0.323
U 0.839 0.657 0.056
Sb 0.829 0.745 0.660
Sb 0.447 0.979 0.664
Sb 0.706 0.370 0.959
Sb 0.335 0.238 0.833
Sb 0.191 0.847 0.529
Sb 0.816 0.115 0.780
Sb 0.690 0.227 0.328
Sb 0.316 0.629 0.707
Sb 0.692 0.740 0.832
Sb 0.329 0.614 0.952
Sb 0.680 0.373 0.699
Sb 0.825 0.114 0.536
Sb 0.187 0.251 0.659
Sb 0.691 0.855 0.454
Sb 0.343 0.721 0.334
Sb 0.187 0.349 0.031
Sb 0.828 0.598 0.284
Sb 0.834 0.218 0.157
Sb 0.191 0.361 0.292
Sb 0.329 0.105 0.198
Sb 0.688 0.482 0.503
Sb 0.336 0.111 0.454
Sb 0.689 0.862 0.199
Sb 0.206 0.725 0.163
Ir 0.006 0.749 0.924
Ir 0.003 0.496 0.654
Ir 0.506 0.244 0.576
Ir 0.009 0.191 0.917
Ir 0.508 0.723 0.574
Ir 0.508 0.986 0.845
Ir 0.038 0.986 0.660
Ir 0.512 0.489 0.829
Ir 0.011 0.219 0.407
Ir 0.016 0.968 0.140
Ir 0.508 0.774 0.063
Ir 0.007 0.738 0.402
Ir 0.512 0.210 0.068
Ir 0.516 0.474 0.335
Ir 0.006 0.475 0.156
Ir 0.506 0.978 0.326
U has 6 to 10 neighbours at 2.59–3.74 Å (uncounted ones from 3.36); Sb has 4 to 8 neighbours at 2.61–3.78 Å (uncounted ones from 3.15); Ir has 5 to 8 neighbours at 2.59–3.81 Å (uncounted ones from 2.83).
Volume 22.54 Å³/atom. Energy +56.5 meV/atom.

S55, with 18 atoms in the cell that was calculated:
P1; a 4.294, b 5.026, c 19.712, α 97.2, β 90.0, γ 90.0
U 0.000 0.564 0.330
U 0.001 0.753 0.664
U 0.999 0.946 0.999
Sb 0.501 0.032 0.295
Sb 0.000 0.261 0.164
Sb 0.500 0.721 0.118
Sb 0.502 0.222 0.627
Sb 0.001 0.852 0.498
Sb 0.502 0.401 0.444
Sb 0.500 0.414 0.955
Sb 0.000 0.034 0.830
Sb 0.502 0.588 0.777
Ir 0.000 0.468 0.041
Ir 0.500 0.508 0.238
Ir 0.001 0.093 0.383
Ir 0.502 0.690 0.572
Ir 0.002 0.283 0.716
Ir 0.500 0.885 0.905
U has 4 or 8 neighbours at 2.63–3.34 Å (uncounted ones from 3.37); Sb has 5 to 8 neighbours at 2.67–3.46 Å (uncounted ones from 3.28); Ir has 5 or 7 neighbours at 2.63–2.83 Å (uncounted ones from 2.82).
Volume 23.45 Å³/atom. Energy +56.6 meV/atom.

S56, with 48 atoms in the cell that was calculated:
P1; a 9.231, b 11.725, c 11.792, α 76.0, β 67.6, γ 67.4
U 0.999 0.109 0.883
U 0.005 0.355 0.633
U 0.658 0.084 0.587
U 0.339 0.167 0.162
U 0.624 0.718 0.368
U 0.745 0.835 0.032
U 0.700 0.572 0.070
U 0.338 0.659 0.651
Sb 0.367 0.870 0.200
Sb 0.074 0.811 0.502
Sb 0.413 0.035 0.876
Sb 0.919 0.109 0.300
Sb 0.405 0.245 0.431
Sb 0.658 0.790 0.621
Sb 0.315 0.944 0.648
Sb 0.577 0.006 0.323
Sb 0.083 0.127 0.458
Sb 0.672 0.361 0.553
Sb 0.919 0.916 0.740
Sb 0.995 0.574 0.409
Sb 0.329 0.372 0.705
Sb 0.082 0.310 0.003
Sb 0.427 0.546 0.379
Sb 0.915 0.603 0.787
Sb 0.409 0.734 0.926
Sb 0.005 0.881 0.109
Sb 0.334 0.449 0.137
Sb 0.581 0.495 0.826
Sb 0.670 0.287 0.121
Sb 0.091 0.616 0.944
Sb 0.595 0.187 0.885
Sb 0.919 0.414 0.243
Ir 0.710 0.058 0.073
Ir 0.159 0.332 0.341
Ir 0.850 0.167 0.677
Ir 0.153 0.562 0.575
Ir 0.305 0.163 0.678
Ir 0.809 0.923 0.430
Ir 0.669 0.324 0.340
Ir 0.331 0.894 0.433
Ir 0.692 0.569 0.578
Ir 0.139 0.841 0.858
Ir 0.900 0.662 0.195
Ir 0.166 0.069 0.090
Ir 0.387 0.649 0.160
Ir 0.844 0.392 0.902
Ir 0.664 0.820 0.842
Ir 0.335 0.399 0.923
U has 7 to 11 neighbours at 2.53–3.74 Å (uncounted ones from 3.35); Sb has 5 to 7 neighbours at 2.61–3.81 Å (uncounted ones from 3.41); Ir has 4 to 8 neighbours at 2.53–3.76 Å (uncounted ones from 2.80).
Volume 22.56 Å³/atom. Energy +56.6 meV/atom.

S57, with 24 atoms in the cell that was calculated:
P1; a 6.492, b 6.502, c 12.963, α 91.2, β 90.1, γ 90.0
U 0.475 0.097 0.383
U 0.975 0.903 0.617
U 0.511 0.997 0.877
U 0.012 0.003 0.123
Sb 0.797 0.398 0.544
Sb 0.838 0.629 0.278
Sb 0.478 0.942 0.625
Sb 0.978 0.057 0.375
Sb 0.319 0.400 0.212
Sb 0.296 0.602 0.456
Sb 0.682 0.374 0.034
Sb 0.819 0.600 0.788
Sb 0.514 0.932 0.132
Sb 0.014 0.068 0.868
Sb 0.337 0.370 0.722
Sb 0.181 0.626 0.966
Ir 0.736 0.244 0.234
Ir 0.696 0.784 0.461
Ir 0.233 0.789 0.263
Ir 0.196 0.216 0.539
Ir 0.732 0.211 0.737
Ir 0.776 0.761 0.989
Ir 0.236 0.755 0.766
Ir 0.276 0.239 0.011
U has 8 or 9 neighbours at 2.70–3.34 Å (uncounted ones from 3.38); Sb has 4 to 9 neighbours at 2.64–3.59 Å (uncounted ones from 3.16); Ir has 5 or 6 neighbours at 2.64–2.96 Å (uncounted ones from 2.80).
Volume 22.79 Å³/atom. Energy +56.8 meV/atom.

S58, with 48 atoms in the cell that was calculated:
P1; a 7.203, b 9.232, c 16.323, α 88.8, β 89.7, γ 89.7
U 0.726 0.463 0.488
U 0.251 0.000 0.533
U 0.997 0.482 0.167
U 0.805 0.901 0.226
U 0.748 0.986 0.005
U 0.252 0.982 0.011
U 0.512 0.489 0.850
U 0.015 0.983 0.695
Sb 0.196 0.700 0.345
Sb 0.318 0.351 0.052
Sb 0.682 0.223 0.171
Sb 0.835 0.848 0.468
Sb 0.191 0.096 0.212
Sb 0.320 0.256 0.680
Sb 0.699 0.596 0.295
Sb 0.314 0.730 0.174
Sb 0.679 0.625 0.055
Sb 0.329 0.346 0.296
Sb 0.189 0.364 0.483
Sb 0.824 0.206 0.344
Sb 0.445 0.984 0.357
Sb 0.680 0.753 0.675
Sb 0.822 0.355 0.973
Sb 0.179 0.624 0.730
Sb 0.181 0.241 0.850
Sb 0.823 0.376 0.716
Sb 0.680 0.119 0.805
Sb 0.338 0.635 0.545
Sb 0.690 0.104 0.550
Sb 0.331 0.876 0.811
Sb 0.173 0.618 0.972
Sb 0.819 0.747 0.847
Ir 0.987 0.773 0.091
Ir 0.000 0.457 0.347
Ir 0.505 0.243 0.431
Ir 0.998 0.195 0.085
Ir 0.531 0.720 0.418
Ir 0.499 0.975 0.144
Ir 0.030 0.960 0.343
Ir 0.504 0.476 0.173
Ir 0.000 0.228 0.600
Ir 0.002 0.993 0.866
Ir 0.502 0.756 0.935
Ir 0.019 0.754 0.600
Ir 0.503 0.216 0.936
Ir 0.503 0.505 0.679
Ir 0.991 0.491 0.848
Ir 0.480 0.997 0.673
U has 4 to 9 neighbours at 2.59–3.70 Å (uncounted ones from 3.36); Sb has 4 to 7 neighbours at 2.60–3.77 Å (uncounted ones from 3.16); Ir has 5 to 8 neighbours at 2.59–3.75 Å (uncounted ones from 2.85).
Volume 22.61 Å³/atom. Energy +56.8 meV/atom.

S59, with 24 atoms in the cell that was calculated:
P1; a 7.232, b 9.201, c 9.231, α 60.5, β 89.7, γ 89.6
U 0.737 0.017 0.978
U 0.198 0.006 0.995
U 0.476 0.686 0.634
U 0.341 0.123 0.606
Sb 0.296 0.618 0.301
Sb 0.672 0.592 0.067
Sb 0.801 0.707 0.378
Sb 0.156 0.691 0.888
Sb 0.168 0.949 0.399
Sb 0.789 0.932 0.654
Sb 0.655 0.107 0.303
Sb 0.043 0.333 0.318
Sb 0.676 0.365 0.538
Sb 0.298 0.343 0.037
Sb 0.157 0.431 0.647
Sb 0.790 0.424 0.885
Ir 0.982 0.161 0.679
Ir 0.975 0.169 0.127
Ir 0.483 0.301 0.812
Ir 0.980 0.710 0.130
Ir 0.477 0.876 0.271
Ir 0.473 0.855 0.845
Ir 0.972 0.687 0.640
Ir 0.447 0.352 0.302
U has 9 or 10 neighbours at 2.55–4.01 Å (uncounted ones from 3.39); Sb has 5 to 7 neighbours at 2.61–3.77 Å (uncounted ones from 3.15); Ir has 6 to 8 neighbours at 2.55–3.64 Å (uncounted ones from 2.88).
Volume 22.27 Å³/atom. Energy +57.6 meV/atom.

S60, with 48 atoms in the cell that was calculated:
P1; a 9.192, b 9.233, c 14.588, α 89.7, β 89.8, γ 60.3
U 0.005 0.996 0.376
U 0.987 0.016 0.128
U 0.338 0.330 0.256
U 0.624 0.692 0.998
U 0.973 0.012 0.874
U 0.993 0.015 0.618
U 0.324 0.361 0.747
U 0.663 0.666 0.506
Sb 0.914 0.411 0.163
Sb 0.674 0.409 0.341
Sb 0.084 0.326 0.411
Sb 0.584 0.332 0.091
Sb 0.327 0.081 0.093
Sb 0.597 0.078 0.413
Sb 0.415 0.916 0.343
Sb 0.677 0.913 0.159
Sb 0.917 0.671 0.345
Sb 0.410 0.677 0.167
Sb 0.114 0.609 0.098
Sb 0.331 0.586 0.412
Sb 0.918 0.409 0.660
Sb 0.673 0.412 0.842
Sb 0.115 0.276 0.903
Sb 0.588 0.327 0.590
Sb 0.331 0.082 0.591
Sb 0.581 0.080 0.910
Sb 0.406 0.908 0.831
Sb 0.674 0.915 0.661
Sb 0.932 0.668 0.829
Sb 0.399 0.667 0.665
Sb 0.091 0.582 0.590
Sb 0.322 0.582 0.906
Ir 0.861 0.864 0.998
Ir 0.301 0.841 0.998
Ir 0.146 0.716 0.260
Ir 0.850 0.299 0.500
Ir 0.157 0.153 0.252
Ir 0.692 0.153 0.250
Ir 0.333 0.330 0.003
Ir 0.669 0.666 0.252
Ir 0.857 0.847 0.505
Ir 0.308 0.844 0.502
Ir 0.929 0.539 0.997
Ir 0.856 0.282 0.002
Ir 0.140 0.131 0.742
Ir 0.686 0.154 0.752
Ir 0.335 0.329 0.498
Ir 0.668 0.662 0.747
U has 7 to 9 neighbours at 2.44–3.74 Å (uncounted ones from 3.37); Sb has 5 to 7 neighbours at 2.57–3.79 Å (uncounted ones from 3.25); Ir has 6 to 8 neighbours at 2.44–3.74 Å (uncounted ones from 2.80).
Volume 22.41 Å³/atom. Energy +57.7 meV/atom.

S61, with 24 atoms in the cell that was calculated:
P1; a 6.344, b 6.826, c 13.148, α 98.5, β 90.0, γ 90.0
U 0.511 0.049 0.217
U 0.489 0.548 0.218
U 0.003 0.920 0.778
U 0.998 0.420 0.778
Sb 0.956 0.889 0.521
Sb 0.303 0.334 0.954
Sb 0.044 0.388 0.521
Sb 0.198 0.858 0.044
Sb 0.457 0.579 0.476
Sb 0.800 0.358 0.044
Sb 0.544 0.079 0.476
Sb 0.697 0.835 0.955
Sb 0.004 0.056 0.273
Sb 0.996 0.556 0.273
Sb 0.493 0.905 0.725
Sb 0.508 0.405 0.725
Ir 0.289 0.829 0.358
Ir 0.195 0.265 0.141
Ir 0.711 0.329 0.358
Ir 0.804 0.764 0.142
Ir 0.789 0.639 0.639
Ir 0.697 0.184 0.856
Ir 0.213 0.139 0.639
Ir 0.303 0.683 0.856
U has 9 neighbours at 2.74–3.42 Å (uncounted ones from 3.36); Sb has 4 to 6 neighbours at 2.66–3.75 Å (uncounted ones from 3.35); Ir has 5 or 6 neighbours at 2.66–2.91 Å (uncounted ones from 2.87).
Volume 23.46 Å³/atom. Energy +58.5 meV/atom.

S62, with 12 atoms in the cell that was calculated:
Fdd2; a 9.206, b 9.220, c 13.336, α 90.0, β 90.0, γ 90.0
U 8a 0.250 0.250 0.500
Sb 8a 0.250 0.250 0.000
Sb 8a 0.500 0.000 0.994
Sb 8a 0.500 0.000 0.507
Ir 16b 0.751 0.002 0.625
U has 10 neighbours at 2.85–3.26 Å; Sb has 7 or 8 neighbours at 2.80–3.26 Å (uncounted ones from 3.26); Ir has 6 neighbours at 2.80–2.86 Å (uncounted ones from 2.88).
Volume 23.59 Å³/atom. Energy +58.8 meV/atom.

S63, with 48 atoms in the cell that was calculated:
P1; a 7.239, b 9.251, c 16.085, α 89.9, β 89.8, γ 89.6
U 0.731 0.554 0.490
U 0.865 0.214 0.552
U 0.542 0.031 0.657
U 0.784 0.021 0.989
U 0.261 0.999 0.987
U 0.507 0.533 0.152
U 0.008 0.027 0.328
U 0.187 0.342 0.052
Sb 0.068 0.521 0.829
Sb 0.330 0.641 0.968
Sb 0.697 0.761 0.831
Sb 0.704 0.927 0.461
Sb 0.203 0.896 0.788
Sb 0.332 0.781 0.332
Sb 0.831 0.140 0.792
Sb 0.688 0.402 0.704
Sb 0.344 0.256 0.841
Sb 0.695 0.396 0.952
Sb 0.333 0.646 0.697
Sb 0.189 0.902 0.536
Sb 0.837 0.757 0.661
Sb 0.324 0.163 0.451
Sb 0.686 0.286 0.336
Sb 0.831 0.658 0.034
Sb 0.195 0.404 0.280
Sb 0.189 0.791 0.160
Sb 0.840 0.653 0.289
Sb 0.705 0.911 0.201
Sb 0.187 0.524 0.502
Sb 0.209 0.261 0.671
Sb 0.337 0.142 0.197
Sb 0.818 0.282 0.162
Ir 0.017 0.263 0.918
Ir 0.016 0.506 0.656
Ir 0.518 0.777 0.576
Ir 0.019 0.788 0.917
Ir 0.517 0.301 0.565
Ir 0.522 0.009 0.843
Ir 0.996 0.019 0.660
Ir 0.493 0.518 0.830
Ir 0.005 0.764 0.420
Ir 0.012 0.042 0.134
Ir 0.521 0.220 0.058
Ir 0.004 0.309 0.415
Ir 0.518 0.808 0.074
Ir 0.511 0.535 0.315
Ir 0.019 0.531 0.153
Ir 0.513 0.032 0.328
U has 8 to 13 neighbours at 2.58–3.79 Å (uncounted ones from 3.37); Sb has 5 to 8 neighbours at 2.61–3.95 Å (uncounted ones from 3.16); Ir has 5 to 8 neighbours at 2.58–3.65 Å (uncounted ones from 2.81).
Volume 22.44 Å³/atom. Energy +59.3 meV/atom.

S64, with 6 atoms in the cell that was calculated:
P-4m2; a 4.642, b 4.642, c 6.551, α 90.0, β 90.0, γ 90.0
U 1b 0.500 0.500 0.000
Sb 1d 0.000 0.000 0.500
Sb 1a 0.000 0.000 0.000
Sb 1c 0.500 0.500 0.500
Ir 2g 0.500 0.000 0.753
U has 10 neighbours at 2.83–3.28 Å; Sb has 6 to 10 neighbours at 2.83–3.28 Å (uncounted ones from 3.28); Ir has 2 neighbours at 2.83 Å (uncounted ones from 2.83, among them Sb).
Volume 23.53 Å³/atom. Energy +59.6 meV/atom.

S65, with 48 atoms in the cell that was calculated:
P1; a 7.243, b 9.188, c 16.173, α 89.8, β 89.9, γ 90.0
U 0.261 0.531 0.503
U 0.726 0.083 0.531
U 0.017 0.515 0.176
U 0.183 0.097 0.225
U 0.258 0.022 0.007
U 0.754 0.019 0.015
U 0.504 0.524 0.851
U 0.005 0.038 0.690
Sb 0.822 0.292 0.350
Sb 0.690 0.647 0.056
Sb 0.328 0.777 0.169
Sb 0.178 0.147 0.474
Sb 0.812 0.894 0.218
Sb 0.690 0.767 0.681
Sb 0.305 0.393 0.307
Sb 0.689 0.269 0.179
Sb 0.325 0.378 0.057
Sb 0.661 0.639 0.303
Sb 0.857 0.755 0.466
Sb 0.192 0.789 0.342
Sb 0.550 0.017 0.354
Sb 0.336 0.270 0.670
Sb 0.182 0.650 0.975
Sb 0.826 0.395 0.727
Sb 0.825 0.773 0.852
Sb 0.190 0.641 0.723
Sb 0.331 0.897 0.809
Sb 0.701 0.448 0.535
Sb 0.333 0.895 0.557
Sb 0.683 0.138 0.811
Sb 0.830 0.385 0.973
Sb 0.191 0.267 0.844
Ir 0.015 0.233 0.092
Ir 0.001 0.544 0.347
Ir 0.488 0.753 0.434
Ir 0.006 0.802 0.090
Ir 0.503 0.273 0.437
Ir 0.510 0.025 0.148
Ir 0.965 0.024 0.357
Ir 0.493 0.518 0.178
Ir 0.015 0.791 0.611
Ir 0.008 0.018 0.865
Ir 0.504 0.252 0.935
Ir 0.993 0.286 0.593
Ir 0.505 0.791 0.941
Ir 0.506 0.520 0.676
Ir 0.009 0.520 0.850
Ir 0.529 0.024 0.675
U has 6 to 11 neighbours at 2.61–3.65 Å (uncounted ones from 3.36); Sb has 5 to 7 neighbours at 2.60–3.84 Å (uncounted ones from 3.17); Ir has 5 to 8 neighbours at 2.60–3.66 Å (uncounted ones from 2.84).
Volume 22.42 Å³/atom. Energy +59.7 meV/atom.

S66, with 24 atoms in the cell that was calculated:
P1; a 7.215, b 9.155, c 9.224, α 119.3, β 90.3, γ 90.9
U 0.788 0.000 0.021
U 0.167 0.001 0.008
U 0.473 0.703 0.385
U 0.340 0.309 0.401
Sb 0.298 0.093 0.707
Sb 0.660 0.344 0.942
Sb 0.800 0.935 0.629
Sb 0.165 0.431 0.138
Sb 0.166 0.672 0.616
Sb 0.775 0.422 0.349
Sb 0.648 0.603 0.706
Sb 0.045 0.355 0.689
Sb 0.665 0.115 0.467
Sb 0.303 0.629 0.977
Sb 0.160 0.935 0.358
Sb 0.777 0.697 0.125
Ir 0.988 0.182 0.341
Ir 0.973 0.694 0.877
Ir 0.482 0.916 0.183
Ir 0.985 0.184 0.874
Ir 0.480 0.877 0.753
Ir 0.496 0.194 0.097
Ir 0.964 0.688 0.370
Ir 0.443 0.360 0.706
U has 7 to 10 neighbours at 2.64–3.79 Å (uncounted ones from 3.35); Sb has 5 to 7 neighbours at 2.60–3.83 Å (uncounted ones from 3.10); Ir has 4 to 8 neighbours at 2.60–3.67 Å (uncounted ones from 2.82, among them Ir).
Volume 22.13 Å³/atom. Energy +60.1 meV/atom.

S67, with 48 atoms in the cell that was calculated:
P1; a 9.241, b 9.264, c 14.521, α 89.9, β 89.7, γ 61.0
U 0.002 0.004 0.118
U 0.344 0.334 0.244
U 0.656 0.686 0.475
U 0.378 0.894 0.316
U 0.978 0.016 0.875
U 0.346 0.338 0.741
U 0.673 0.673 0.984
U 0.378 0.889 0.822
Sb 0.997 0.001 0.345
Sb 0.437 0.657 0.145
Sb 0.329 0.087 0.085
Sb 0.337 0.585 0.403
Sb 0.091 0.333 0.404
Sb 0.094 0.593 0.085
Sb 0.918 0.420 0.147
Sb 0.939 0.669 0.330
Sb 0.675 0.917 0.154
Sb 0.678 0.410 0.330
Sb 0.577 0.070 0.398
Sb 0.602 0.314 0.080
Sb 0.016 0.996 0.650
Sb 0.442 0.649 0.649
Sb 0.330 0.088 0.587
Sb 0.335 0.587 0.906
Sb 0.094 0.328 0.903
Sb 0.092 0.596 0.587
Sb 0.923 0.422 0.654
Sb 0.937 0.673 0.834
Sb 0.672 0.918 0.656
Sb 0.679 0.410 0.834
Sb 0.582 0.065 0.899
Sb 0.609 0.311 0.580
Ir 0.832 0.826 0.493
Ir 0.823 0.375 0.493
Ir 0.698 0.155 0.240
Ir 0.327 0.846 0.492
Ir 0.149 0.163 0.244
Ir 0.170 0.706 0.240
Ir 0.341 0.332 0.995
Ir 0.674 0.672 0.249
Ir 0.856 0.848 0.994
Ir 0.851 0.312 0.990
Ir 0.699 0.150 0.746
Ir 0.286 0.863 0.994
Ir 0.154 0.157 0.747
Ir 0.177 0.699 0.747
Ir 0.341 0.335 0.496
Ir 0.673 0.675 0.755
U has 8 to 11 neighbours at 2.54–3.55 Å (uncounted ones from 3.45); Sb has 5 to 8 neighbours at 2.62–3.91 Å (uncounted ones from 3.37); Ir has 5 to 8 neighbours at 2.54–3.68 Å (uncounted ones from 2.87).
Volume 22.64 Å³/atom. Energy +60.1 meV/atom.

S68, with 48 atoms in the cell that was calculated:
P1; a 7.307, b 9.299, c 16.009, α 89.6, β 89.6, γ 89.6
U 0.119 0.211 0.450
U 0.968 0.530 0.161
U 0.652 0.762 0.627
U 0.152 0.731 0.377
U 0.246 0.026 0.005
U 0.731 0.023 0.006
U 0.474 0.532 0.851
U 0.956 0.001 0.682
Sb 0.505 0.511 0.506
Sb 0.409 0.011 0.337
Sb 0.649 0.665 0.047
Sb 0.280 0.780 0.179
Sb 0.294 0.936 0.543
Sb 0.793 0.901 0.211
Sb 0.164 0.151 0.198
Sb 0.297 0.396 0.293
Sb 0.655 0.269 0.159
Sb 0.295 0.406 0.045
Sb 0.664 0.645 0.300
Sb 0.816 0.907 0.455
Sb 0.672 0.154 0.545
Sb 0.300 0.272 0.673
Sb 0.150 0.669 0.961
Sb 0.795 0.407 0.718
Sb 0.788 0.786 0.827
Sb 0.159 0.652 0.710
Sb 0.300 0.907 0.796
Sb 0.909 0.509 0.508
Sb 0.783 0.246 0.328
Sb 0.663 0.152 0.805
Sb 0.796 0.404 0.962
Sb 0.160 0.275 0.844
Ir 0.976 0.255 0.074
Ir 0.971 0.498 0.338
Ir 0.485 0.769 0.428
Ir 0.972 0.801 0.079
Ir 0.465 0.265 0.422
Ir 0.477 0.022 0.150
Ir 0.025 0.012 0.330
Ir 0.479 0.528 0.172
Ir 0.004 0.760 0.574
Ir 0.979 0.030 0.862
Ir 0.477 0.254 0.932
Ir 0.982 0.263 0.600
Ir 0.475 0.803 0.926
Ir 0.478 0.529 0.680
Ir 0.979 0.533 0.839
Ir 0.508 0.019 0.674
U has 7 to 11 neighbours at 2.60–3.76 Å (uncounted ones from 3.36); Sb has 5 to 7 neighbours at 2.60–3.76 Å (uncounted ones from 3.14); Ir has 5 to 8 neighbours at 2.60–3.73 Å (uncounted ones from 2.80).
Volume 22.66 Å³/atom. Energy +60.3 meV/atom.
